# Phonons of FrHg in DFT: Fr5Hg

Calculated with VASP (r²SCAN+rVV10) and phonopy.

## The displacements

| Run | Atom | Displacement (Å) | Energy above the undisplaced cell (meV) | Restoring force over displacement (eV/Å²) | Electronic steps |
| --- | --- | --- | --- | --- | --- |
| 1 | Hg 1 | −0.0000 −0.0154 0.0127 | −0.07 | 1.125 | 10 |
| 2 | Hg 1 | 0.0001 −0.0154 −0.0127 | −0.10 | 1.149 | 10 |
| 3 | Hg 1 | 0.0176 0.0095 0.0000 | 0.54 | 1.982 | 10 |
| 4 | Hg 7 | −0.0000 −0.0154 0.0127 | 0.57 | 1.163 | 10 |
| 5 | Hg 7 | 0.0001 −0.0154 −0.0127 | 0.49 | 1.136 | 10 |
| 6 | Hg 7 | 0.0176 0.0095 0.0000 | 0.12 | 1.969 | 10 |
| 7 | Fr 13 | −0.0000 −0.0154 0.0127 | 0.58 | 1.173 | 10 |
| 8 | Fr 13 | 0.0001 −0.0154 −0.0127 | 0.43 | 1.198 | 10 |
| 9 | Fr 13 | 0.0176 0.0095 0.0000 | 0.36 | 0.977 | 10 |
| 10 | Fr 19 | −0.0000 −0.0154 0.0127 | −0.13 | 1.189 | 10 |
| 11 | Fr 19 | 0.0001 −0.0154 −0.0127 | 0.12 | 1.168 | 10 |
| 12 | Fr 19 | 0.0176 0.0095 0.0000 | 0.18 | 0.976 | 10 |
| 13 | Hg 1 | 0.0000 0.0154 −0.0127 | 0.54 | 1.160 | 10 |
| 14 | Hg 1 | −0.0001 0.0154 0.0127 | 0.56 | 1.136 | 10 |
| 15 | Hg 1 | −0.0176 −0.0095 −0.0000 | 0.27 | 1.937 | 10 |
| 16 | Hg 7 | 0.0000 0.0154 −0.0127 | −0.10 | 1.133 | 10 |
| 17 | Hg 7 | −0.0001 0.0154 0.0127 | −0.02 | 1.147 | 10 |
| 18 | Hg 7 | −0.0176 −0.0095 −0.0000 | 0.69 | 1.973 | 10 |
| 19 | Fr 13 | 0.0000 0.0154 −0.0127 | −0.10 | 1.191 | 10 |
| 20 | Fr 13 | −0.0001 0.0154 0.0127 | 0.05 | 1.177 | 10 |
| 21 | Fr 13 | −0.0176 −0.0095 −0.0000 | 0.04 | 0.979 | 10 |
| 22 | Fr 19 | 0.0000 0.0154 −0.0127 | 0.61 | 1.171 | 10 |
| 23 | Fr 19 | −0.0001 0.0154 0.0127 | 0.36 | 1.192 | 10 |
| 24 | Fr 19 | −0.0176 −0.0095 −0.0000 | 0.22 | 0.973 | 10 |

## The run that the report quotes

```
DAV:   4    -0.133294525726E+04    0.46460E-03   -0.44858E-02  7776   0.105E+00    0.377E-01
DAV:   5    -0.133294593785E+04   -0.68059E-03   -0.40549E-03 10256   0.207E-01    0.254E-01
DAV:   6    -0.133294614271E+04   -0.20486E-03   -0.18012E-03  7152   0.112E-01    0.122E-01
DAV:   7    -0.133294620341E+04   -0.60704E-04   -0.24055E-04  9408   0.521E-02    0.429E-02
DAV:   8    -0.133294621787E+04   -0.14462E-04   -0.37007E-05  8584   0.184E-02    0.267E-02
DAV:   9    -0.133294623177E+04   -0.13896E-04   -0.20540E-05  6016   0.133E-02    0.707E-03
DAV:  10    -0.133294623159E+04    0.17924E-06   -0.24086E-06  4304   0.489E-03
   1 F= -.13329462E+04 E0= -.13329169E+04  d E =-.585862E-01
```

```
  FREE ENERGIE OF THE ION-ELECTRON SYSTEM (eV)
  ---------------------------------------------------
  free  energy   TOTEN  =     -1332.94623159 eV

  energy  without entropy=    -1332.88764541  energy(sigma->0) =    -1332.91693850
 POSITION                                       TOTAL-FORCE (eV/Angst)
 -----------------------------------------------------------------------------------
      1.30478     -8.24686     -0.81204        -0.036863     -0.028275     -0.008708
      6.41475     -8.25334     -0.80930         0.004143     -0.018772     -0.006427
      1.28030     -2.73876     -0.79467         0.003054     -0.019045     -0.006522
      6.40788     -2.73575     -0.79190         0.003659     -0.019288     -0.007366
      1.29405    -13.77395     -0.82949         0.002571     -0.019579     -0.007218
      6.38392     -5.46971      6.02445         0.002889     -0.019326     -0.008544
      3.87682     -5.55875     -6.05109         0.006379      0.017841      0.004461
      8.96669      2.74549      0.80285         0.006163      0.018281      0.003101
      3.85286     -8.29270      0.76526         0.020754      0.018185      0.012159
      8.98044     -8.28970      0.76803         0.005622      0.017527      0.002288
      3.84598     -2.77511      0.78266         0.005609      0.017438      0.002585
      8.97357     -2.77210      0.78544         0.020315      0.018238     -0.004111
      1.33413     -8.31552     -4.84058        -0.018290      0.017835     -0.005506
      6.42400     -0.01128      2.01336        -0.018464      0.017552     -0.005235
      1.31017    -11.04948      1.97577        -0.018404      0.018626     -0.006539
      6.45484     -2.79492     -4.82040        -0.018544      0.017628     -0.005712
      1.30330     -5.53188      1.99317        -0.018511      0.018919     -0.004113
      6.43088     -5.52888      1.99595        -0.018078      0.017365     -0.005534
      3.84620     -5.50096     -2.02790         0.013063     -0.011567      0.007337
      8.97378     -5.49795     -2.02512         0.012629     -0.012169      0.011532
      3.82223     -8.23492      4.78845         0.009531     -0.016056      0.009619
      8.96690      0.01964     -2.00771         0.010666     -0.017751      0.010161
      3.85307    -11.01856     -2.04530         0.010583     -0.017681      0.008807
      8.94294     -2.71432      4.80864         0.009524     -0.015925      0.009487
 -----------------------------------------------------------------------------------
    total drift:                                0.001724     -0.000376      0.000159
```

## Frequencies at the wave vectors that the supercell holds, in THz

(−0.167, 0.333, 0.333): 0.65 0.72 0.75 0.83 0.96 1.03 1.19 1.31 1.34 1.37 1.61 2.14

(0.500, 0.000, 0.000): 0.73 0.74 0.88 0.90 1.07 1.08 1.22 1.22 1.24 1.25 1.94 1.96

(0.333, 0.333, 0.333): 0.74 0.77 0.82 0.88 0.89 0.97 1.13 1.23 1.37 1.40 1.79 2.07
